# Excerpts of the magnetic runs: Ca3Sc2Cr2S3F18

The nominal charges in Ca3Sc2Cr2S3F18 are Ca +2, Sc +3, Cr +6, S -2 and F -1.

Starting structure, polymorph F2 (state F2-1), as r²SCAN+rVV10 relaxed it
atoms  volume (Å³ an atom)
56     14.278

Our DFT code, linear response in r²SCAN+U, polymorph F2, in a first state, with U in = Cr 4.0 eV, cell repeated 1×1×1
Crystal: 56 atoms, lattice volume = 799.586 Å³
Cr (atom 52 and its equivalents): n₀ = 3.9595, χ₀ = -0.1590 eV⁻¹, χ = -0.1065 eV⁻¹, U = 3.102 eV
Cr (atom 53 and its equivalents): n₀ = 3.9447, χ₀ = -0.1614 eV⁻¹, χ = -0.1075 eV⁻¹, U = 3.106 eV
Cr (atom 54 and its equivalents): n₀ = 3.9600, χ₀ = -0.1588 eV⁻¹, χ = -0.1067 eV⁻¹, U = 3.075 eV
Cr (atom 55 and its equivalents): n₀ = 3.9552, χ₀ = -0.1605 eV⁻¹, χ = -0.1069 eV⁻¹, U = 3.127 eV

Our DFT code, linear response in r²SCAN+U, polymorph F2, in the lowest state of the search below, with U in = Cr 3.1 eV, cell repeated 1×1×1
Crystal: 56 atoms, lattice volume = 799.586 Å³
Cr (atom 52 and its equivalents): n₀ = 3.9844, χ₀ = -0.1649 eV⁻¹, χ = -0.1091 eV⁻¹, U = 3.103 eV
Cr (atom 53 and its equivalents): n₀ = 3.9696, χ₀ = -0.1673 eV⁻¹, χ = -0.1101 eV⁻¹, U = 3.104 eV
Cr (atom 54 and its equivalents): n₀ = 3.9846, χ₀ = -0.1646 eV⁻¹, χ = -0.1093 eV⁻¹, U = 3.071 eV
Cr (atom 55 and its equivalents): n₀ = 3.9802, χ₀ = -0.1664 eV⁻¹, χ = -0.1094 eV⁻¹, U = 3.126 eV

U by element, polymorph F2. The U used comes from the state before the last search, as the mean over that element's sites, and the last column is how far it moves when recalculated in that search's lowest state
element  U used (eV)  from             change (eV)
Cr       3.1          linear response  0.0

Occupation-matrix control in r²SCAN+U, polymorph F2, Cr with 0 electrons: 1 of 1 starts converged (the shell has 1 high-spin filling), and the lowest 1 are listed. Heights are counted from the state that the search began with, which lies below them all
start           above lowest (eV an ion)  gap (eV)  moments (μB)
↑ none, ↓ none  0.9650                    2.58      Cr |m| 0.80 to 2.38

Our DFT code, U-ramping in r²SCAN+U, polymorph F2 (some columns)
ramp step   1: up U = 0.0000 eV  F+E_penalty+E_count = -67695.70110953 eV  (n_scf = 29, accepted)
ramp step   2: up U = 0.2500 eV  F+E_penalty+E_count = -67695.19551702 eV  (n_scf = 11, accepted)
ramp step   3: up U = 0.5000 eV  F+E_penalty+E_count = -67694.69310296 eV  (n_scf = 11, accepted)
ramp step   4: up U = 1.0000 eV  F+E_penalty+E_count = -67693.69769092 eV  (n_scf = 12, accepted)
ramp step   5: up U = 1.5000 eV  F+E_penalty+E_count = -67692.71466446 eV  (n_scf = 12, accepted)
ramp step   6: up U = 2.2500 eV  F+E_penalty+E_count = -67691.26298189 eV  (n_scf = 13, accepted)
ramp step   7: up U = 3.0000 eV  F+E_penalty+E_count = -67689.83832389 eV  (n_scf = 14, accepted)
ramp step   8: up U = 3.1000 eV  F+E_penalty+E_count = -67689.65039065 eV  (n_scf = 10, accepted)

The routes to the ground state at that U, polymorph F2. Each is named for its start, which the run is free to leave. The fillings tried have the nominal charge's count of electrons, or one within an electron of it. Where none of them beat the state that the search began with, an element's lowest filling is that state's
route                          E (eV)        gap (eV)  moments (μB)
lowest of all                  -67689.65039  2.396     Cr +2.39,+2.40,+2.37,+2.41
each element's lowest filling  -67689.65038  2.404     Cr +2.39,+2.40,+2.37,+2.41
Our code's search              -67689.65039  2.397     Cr +2.39,+2.40,+2.37,+2.41
U-ramping                      -67689.65039  2.396     Cr +2.39,+2.40,+2.37,+2.41

Unlike fillings after relaxation of the cell and atoms in r²SCAN+U+D4, polymorph F2. The spin orders are calculated on filling 1
state      atoms  volume (Å³ an atom)  space group  E (eV)        gap (eV)  moments (μB)
filling 1  56     14.483               P1           -67693.04152  2.27      Cr +2.40,+2.41,+2.39,+2.42
filling 2  56     14.471               P1           -67689.17253  2.459     Cr +2.40,+0.80,+0.80,+0.81

The same in HSE06+D4, polymorph F2
state      E (eV)        gap (eV)  moments (μB)
filling 1  -67553.57842  3.211     Cr +2.40,+2.42,+2.39,+2.42
filling 2  -67550.12216  3.309     Cr +2.40,+0.80,+0.80,+0.81

The primitive cell to which the supercells and wavevectors below refer, and its spins, polymorph F2
a =   5.6787  -0.0062   0.0093  (Å; length 5.679)
b =   1.8166  11.3378   0.0074  (Å; length 11.482)
c =   1.9189   0.8674  12.5978  (Å; length 12.773)
element  fractional position   moment (μB)
Cr       0.8963 0.8597 0.0553  +2.40
Cr       0.0946 0.3194 0.8889  +2.41
Cr       0.6409 0.8833 0.3244  +2.39
Cr       0.6029 0.1629 0.0108  +2.42


The order that is called the lowest from here on, polymorph F2
uuuddddu in 101/011/002


Our DFT code, HSE06, polymorph F2, the lowest order, run in supercell 101/011/002
Crystal: 112 atoms, lattice volume = 1622.049 Å³
Magnetization: 0.0000 μB (448.0000 up, 448.0000 down)
Absolute magnetization: 25.1466 μB (∫|ρ↑−ρ↓|, with the PAW one-centre terms)
E sigma→0 (E₀):  -135092.315671 eV

Our DFT code, HSE06, polymorph F2, a rival (uuuu in 100/010/001), run in supercell 101/011/002
Crystal: 112 atoms, lattice volume = 1622.049 Å³
Magnetization: 24.0000 μB (460.0000 up, 436.0000 down)
Absolute magnetization: 25.1855 μB (∫|ρ↑−ρ↓|, with the PAW one-centre terms)
E sigma→0 (E₀):  -135092.311071 eV

That rival above the lowest order, polymorph F2. It is the closest among the orders that fit one supercell with the lowest, kept their moments before the hybrid and differ from it in the fitted pairs' alignments. The hybrid's difference is rounded to a hundredth of a meV
functional  meV a primitive cell
r²SCAN+U    0.055
HSE06       2.300
other orders that lie below that rival in r²SCAN+U and weren't run in HSE06: 1, the nearest within 0.001 meV of the lowest

No Monte Carlo for polymorph F2, as the fit doesn't determine the couplings: it misses an order that is left out by over two fifths of the rms energy
range of the orders' energies, a spin, over k_B (K): 13.9

The lowest order after its own relaxation in r²SCAN+U+D4, polymorph F2. A supercell has its own k-mesh, so this energy doesn't compare with the primitive cell's
state         atoms  volume (Å³ an atom)  space group  E (eV)         gap (eV)  moments (μB)
lowest order  112    14.481               P1           -135386.08721  2.329     Cr +2.40,+2.41,+2.39,-2.42,-2.40,-2.41,-2.39,+2.42


Our DFT code, the lowest of the runs with spin–orbit coupling, polymorph F2. Fully relativistic potentials give this energy a zero of its own.
  R²SCAN+U gives a shell that isn't half full too little orbital moment, in an f shell by several times, so its orbital and total
  moments here are unreliable
Magnetization: |M| = 0.0000 μB,  M = (-0.0000, +0.0000, +0.0000) μB
E sigma→0 (E₀):  -135352.385033 eV
--- Hubbard shell moments (per corrected site; Tr N in electrons; μ in μ_B) ---
  shell 0 (Cr): Tr N=3.9743  μ_S=(+1.2265, +2.3030, +0.9861)  μ_L=(-0.0136, -0.0225, -0.0112)  μ=(+1.2129, +2.2806, +0.9749)
  shell 1 (Cr): Tr N=3.9613  μ_S=(+1.2289, +2.3079, +0.9881)  μ_L=(-0.0128, -0.0247, -0.0103)  μ=(+1.2161, +2.2832, +0.9778)
  shell 2 (Cr): Tr N=3.9739  μ_S=(+1.2247, +2.2997, +0.9845)  μ_L=(-0.0125, -0.0229, -0.0090)  μ=(+1.2122, +2.2768, +0.9754)
  shell 3 (Cr): Tr N=3.9722  μ_S=(-1.2307, -2.3111, -0.9893)  μ_L=(+0.0127, +0.0243, +0.0107)  μ=(-1.2181, -2.2868, -0.9786)
  shell 4 (Cr): Tr N=3.9743  μ_S=(-1.2265, -2.3030, -0.9861)  μ_L=(+0.0136, +0.0225, +0.0112)  μ=(-1.2129, -2.2806, -0.9749)
  (the other shells' lines are left out)

Our DFT code, high-frequency dielectric tensor by linear response in HSE06, polymorph F2, and the hybrid's share of exact exchange
  2.660   -0.022    0.006
 -0.022    2.346   -0.026
  0.006   -0.026    2.450
3 / trace = 3 / 7.456 = 0.402
Our DFT code warned that the k-mesh looks too coarse for this response.


The lowest order's own cell after that relaxation, and its moments over 0.3 μB, polymorph F2
a =  11.3187  -0.0086   0.0144  (Å; length 11.319)
b =   3.8454 -11.2607   0.0030  (Å; length 11.899)
c =   3.7512  -0.8633 -12.4955  (Å; length 13.075)
element  fractional position   moment (μB)
Cr       0.9048 0.1398 0.9453  +2.41
Cr       0.6505 0.6815 0.1109  +2.42
Cr       0.9251 0.1161 0.6759  +2.40
Cr       0.3873 0.8375 0.9888  -2.43
Cr       0.4048 0.1398 0.9453  -2.41
Cr       0.1505 0.6815 0.1109  -2.42
Cr       0.4251 0.1161 0.6759  -2.40
Cr       0.8873 0.8375 0.9888  +2.43
